# Phonons of Na3LiTi2F12 in DFT: Na2Li2TiSiF12

Calculated with VASP (r²SCAN+rVV10) and phonopy.

## The displacements

| Run | Atom | Displacement (Å) | Energy above the undisplaced cell (meV) | Restoring force over displacement (eV/Å²) | Electronic steps |
| --- | --- | --- | --- | --- | --- |
| 1 | Li 1 | −0.0053 −0.0053 −0.0186 | 0.84 | 4.474 | 11 |
| 2 | F 5 | −0.0141 −0.0141 0.0000 | 0.44 | 3.283 | 11 |
| 3 | F 5 | −0.0141 0.0141 0.0000 | 3.29 | 17.274 | 11 |
| 4 | F 5 | 0.0000 0.0000 −0.0200 | 0.63 | 3.633 | 11 |
| 5 | F 21 | −0.0141 −0.0141 0.0000 | 0.34 | 2.349 | 11 |
| 6 | F 21 | −0.0141 0.0141 0.0000 | 2.54 | 11.513 | 9 |
| 7 | F 21 | 0.0000 0.0000 −0.0200 | 2.58 | 11.376 | 11 |
| 8 | F 37 | −0.0141 −0.0141 0.0000 | 1.58 | 7.215 | 9 |
| 9 | F 37 | −0.0141 0.0141 0.0000 | 1.90 | 9.074 | 11 |
| 10 | F 37 | 0.0000 0.0000 −0.0200 | 1.77 | 9.415 | 11 |
| 11 | Na 53 | −0.0053 −0.0053 −0.0186 | 0.88 | 3.305 | 11 |
| 12 | Na 53 | −0.0141 0.0141 0.0000 | 0.92 | 3.973 | 11 |
| 13 | Na 61 | −0.0053 −0.0053 −0.0186 | 0.77 | 3.074 | 11 |
| 14 | Ti 65 | −0.0053 −0.0053 −0.0186 | 6.36 | 33.787 | 9 |
| 15 | Ti 65 | −0.0141 0.0141 0.0000 | 6.00 | 29.776 | 11 |
| 16 | Li 1 | 0.0053 0.0053 0.0186 | 0.85 | 4.732 | 11 |
| 17 | F 5 | 0.0141 0.0141 0.0000 | 0.96 | 3.194 | 11 |
| 18 | F 5 | 0.0141 −0.0141 0.0000 | 4.02 | 18.872 | 11 |
| 19 | F 5 | 0.0000 0.0000 0.0200 | 0.93 | 3.648 | 11 |
| 20 | F 21 | 0.0141 0.0141 0.0000 | 0.69 | 2.331 | 11 |
| 21 | F 21 | 0.0141 −0.0141 0.0000 | 2.06 | 11.129 | 11 |
| 22 | F 21 | 0.0000 0.0000 0.0200 | 1.94 | 10.805 | 11 |
| 23 | F 37 | 0.0141 0.0141 0.0000 | 1.36 | 7.154 | 11 |
| 24 | F 37 | 0.0141 −0.0141 0.0000 | 1.73 | 8.625 | 11 |
| 25 | F 37 | 0.0000 0.0000 0.0200 | 2.14 | 9.734 | 11 |
| 26 | Na 53 | 0.0053 0.0053 0.0186 | 0.87 | 4.597 | 11 |
| 27 | Na 61 | 0.0053 0.0053 0.0186 | 0.78 | 2.958 | 11 |
| 28 | Ti 65 | 0.0053 0.0053 0.0186 | 7.31 | 34.034 | 11 |
| 29 | Na 53 | 0.0141 −0.0141 0.0000 | 0.92 | 3.974 | 11 |
| 30 | Ti 65 | 0.0141 −0.0141 0.0000 | 6.01 | 29.779 | 11 |

## The run that the report quotes

```
DAV:   5    -0.562426748542E+03    0.28912E-03   -0.45975E-03  5824   0.398E-01    0.570E-02
DAV:   6    -0.562426476283E+03    0.27226E-03   -0.68769E-04  6208   0.182E-01    0.325E-02
DAV:   7    -0.562426196374E+03    0.27991E-03   -0.17756E-04  6016   0.712E-02    0.114E-02
DAV:   8    -0.562426127284E+03    0.69089E-04   -0.11739E-04  4816   0.372E-02    0.720E-03
DAV:   9    -0.562426117424E+03    0.98606E-05   -0.81807E-06  2584   0.219E-02    0.300E-03
DAV:  10    -0.562426110720E+03    0.67036E-05   -0.80561E-06  2672   0.166E-02    0.182E-03
DAV:  11    -0.562426111388E+03   -0.66814E-06   -0.55645E-06  2392   0.155E-02
   1 F= -.56242611E+03 E0= -.56242611E+03  d E =-.920943E-45
```

```
  FREE ENERGIE OF THE ION-ELECTRON SYSTEM (eV)
  ---------------------------------------------------
  free  energy   TOTEN  =      -562.42611139 eV

  energy  without entropy=     -562.42611139  energy(sigma->0) =     -562.42611139
 POSITION                                       TOTAL-FORCE (eV/Angst)
 -----------------------------------------------------------------------------------
      0.00000      0.00000      0.00000         0.006201      0.027939      0.010514
     -5.05495      0.00000      0.00000        -0.010646     -0.019424     -0.000052
     -2.52748     -2.52748     -8.88585         0.000298      0.000176      0.008361
     -2.52748      2.52748     -8.88585        -0.000329     -0.000144      0.008306
     -4.02541     -3.97407    -10.92579        -0.017805     -0.000606     -0.014675
     -4.02541      1.08088    -10.92579        -0.014341     -0.005130     -0.011204
     -6.08450      3.97407    -10.92579         0.013819      0.004604     -0.011159
     -6.08450     -1.08088    -10.92579         0.018445      0.000628     -0.015052
     -3.97407     -1.02954     -6.84591        -0.002949      0.016447      0.002535
     -9.02903     -1.02954     -6.84591        -0.003015      0.016365      0.002584
     -3.55702     -1.44660    -15.73175         0.057951      0.030299      0.044267
     -8.61197     -1.44660    -15.73175         0.009108     -0.005087      0.024508
     -6.13583      1.02954     -6.84591         0.002992     -0.016415      0.002534
     -1.08088      1.02954     -6.84591         0.002949     -0.016411      0.002517
     -6.55289      1.44660    -15.73175        -0.018647      0.002601      0.024029
     -1.49793      1.44660    -15.73175         0.083182      0.074859      0.062768
     -3.60836     -3.55702     -2.03994         0.006183      0.013452     -0.015226
     -3.60836      1.49793     -2.03994         0.001201      0.016575     -0.010937
     -6.50155      3.55702     -2.03994        -0.002018     -0.017781     -0.010532
     -6.50155     -1.49793     -2.03994        -0.005499     -0.012770     -0.015060
     -4.29089     -3.56349    -14.20668         0.072964     -0.093227      0.168482
     -4.29089      1.49146    -14.20668         0.003434     -0.025560      0.034115
     -5.81902      3.56349    -14.20668        -0.007982      0.020251      0.033723
     -5.81902     -1.49146    -14.20668        -0.064454      0.120465      0.181464
     -3.56349     -0.76407     -3.56502        -0.016606     -0.002979     -0.024920
     -8.61845     -0.76407     -3.56502        -0.016821     -0.003165     -0.024979
     -3.29154     -1.03602    -12.45087        -0.010543     -0.023432     -0.027401
     -8.34650     -1.03602    -12.45087         0.001692     -0.012730     -0.019968
     -6.54641      0.76407     -3.56502         0.017071      0.003303     -0.025006
     -1.49146      0.76407     -3.56502         0.015827      0.002381     -0.024845
     -6.81836      1.03602    -12.45087        -0.000568      0.013454     -0.021396
     -1.76341      1.03602    -12.45087         0.006703      0.019243     -0.019568
     -4.01894     -3.29154     -5.32083         0.009729      0.002467      0.004668
     -4.01894      1.76341     -5.32083         0.009871      0.002346      0.005116
     -6.09097      3.29154     -5.32083        -0.009835     -0.002334      0.005107
     -6.09097     -1.76341     -5.32083        -0.009727     -0.002489      0.004677
     -4.25960     -3.63983    -16.86360        -0.037902      0.067301      0.102687
     -4.25960      1.41512    -16.86360        -0.007686      0.000128      0.008332
     -5.85030      3.63983    -16.86360         0.001359     -0.007825      0.008627
     -5.85030     -1.41512    -16.86360         0.054273     -0.037666      0.093917
     -3.63983     -0.79535     -0.90810        -0.000202      0.004805      0.004391
     -8.69479     -0.79535     -0.90810        -0.005076     -0.001864      0.002027
     -3.32283     -1.11236     -9.79395         0.001896     -0.003427     -0.001072
     -8.37778     -1.11236     -9.79395         0.002854     -0.002422     -0.001084
     -6.47007      0.79535     -0.90810         0.006614      0.002436      0.004158
     -1.41512      0.79535     -0.90810        -0.004278     -0.009305     -0.005689
     -6.78708      1.11236     -9.79395        -0.002648      0.002533     -0.001077
     -1.73213      1.11236     -9.79395        -0.002360      0.002902     -0.001126
     -3.94260     -3.32283     -7.97775         0.010527     -0.002185     -0.018242
     -3.94260      1.73213     -7.97775         0.010470     -0.002123     -0.017806
     -6.16731      3.32283     -7.97775        -0.010488      0.002123     -0.017786
     -6.16731     -1.73213     -7.97775        -0.010549      0.002210     -0.018265
     -5.05495     -2.52748    -12.25883        -0.001732     -0.002886      0.039324
     -5.05495      2.52748    -12.25883         0.000434      0.000360      0.000727
     -7.58243     -0.00000     -5.51287         0.000024     -0.000019      0.004096
     -2.52748      0.00000     -5.51287         0.000048      0.000002      0.003892
     -7.58243     -0.00000    -14.39872        -0.003242     -0.001530     -0.025716
     -2.52748      0.00000    -14.39872         0.013145      0.015482     -0.019813
     -5.05495     -2.52748     -3.37298        -0.000180     -0.000217      0.013631
     -5.05495      2.52748     -3.37298         0.000036      0.000051      0.010993
      0.00000      0.00000     -8.88585        -0.000213     -0.000355      0.008591
     -5.05495      0.00000     -8.88585         0.000215      0.000394      0.008688
     -2.52748     -2.52748      0.00000        -0.016823     -0.009622     -0.005847
     -2.52748      2.52748      0.00000         0.025010      0.001580      0.008751
     -5.04968     -2.52220    -15.52373        -0.170603     -0.166438     -0.659933
     -5.05495      2.52748    -15.54229         0.013715      0.010112     -0.087851
     -7.58243     -0.00000     -2.22941        -0.001854     -0.001214      0.050869
     -2.52748      0.00000     -2.22941         0.005283      0.004742      0.050315
     -7.58243     -0.00000    -11.11525        -0.001519     -0.000780      0.049982
     -2.52748      0.00000    -11.11525         0.003618      0.004578      0.050069
     -5.05495     -2.52748     -6.65644        -0.000037     -0.000079      0.009978
     -5.05495      2.52748     -6.65644         0.000036      0.000048      0.008963
 -----------------------------------------------------------------------------------
    total drift:                                0.000135     -0.000045      0.001185
```

## Frequencies at the wave vectors that the supercell holds, in THz

(0.500, 0.500, 0.000): 1.67 1.67 2.03 2.03 2.11 2.11 2.24 2.24 2.25 2.25 2.33 2.33 2.76 2.76 2.86 2.86 2.90 2.90 2.91 2.91 3.29 3.29 3.55 3.55 4.29 4.29 4.29 4.29 4.60 4.60 4.77 4.77 4.85 4.85 4.94 4.94 5.24 5.24 6.05 6.05 6.32 6.32 6.36 6.36 6.48 6.48 6.63 6.63 6.72 6.72 6.90 6.90 7.49 7.49 7.96 7.96 8.14 8.14 8.38 8.38 8.47 8.47 8.60 8.60 9.17 9.17 9.29 9.29 9.29 9.29 9.79 9.79 9.82 9.82 10.56 10.56 10.94 10.94 12.95 12.95 14.21 14.21 14.59 14.59 14.63 14.63 14.87 14.87 15.16 15.16 15.34 15.34 17.50 17.50 17.55 17.55 17.63 17.63 18.04 18.04 18.55 18.55 18.76 18.76 18.78 18.78 18.88 18.88

Further known sources of error: the PAW files or their frozen cores.
